# Thermal expansion and heat capacity: Zn4HI7, polymorph S1

The nominal charges in Zn4HI7 are Zn +2, H -1 and I -1.

Thermal expansion and heat capacity of polymorph S1, from harmonic phonons in the learned potential
| At 300 K | Value | Error bar | The bar covers |
| --- | --- | --- | --- |
| Volume expansion, first order (10⁻⁶/K) | 63.9 | ±4.6 | supercell, mesh and strain; the two theories; the overall force ratio to DFT |
| Volume expansion, quasi-harmonic over volume (10⁻⁶/K) | 63.2 | ±6.0 | the two theories; the fit's range; the overall force ratio to DFT |
| Grüneisen parameter, αBV/Cv | 0.86 | ±0.02 | supercell, mesh and strain; the two theories; the overall force ratio to DFT |
| Cp (J/(K mol of atoms)) | 23.21 | ±0.05 | supercell, mesh and strain; the expansion's bar |
| Vibrational entropy (J/(K mol of atoms)) | 44.42 | ±0.62 | supercell, mesh and strain; the overall force ratio to DFT |
| Static bulk modulus (GPa) | 15.8 | ±0.8 | supercell, mesh and strain; the overall force ratio to DFT |
| Bulk modulus, quasi-harmonic over volume (GPa) | 14.1 | ±0.8 | the fit's range; the overall force ratio to DFT |
| Cp (J/(g K)) | 0.242 | ±0.001 | supercell, mesh and strain; the expansion's bar |
| Debye temperature of the hot limit, from the mean square frequency (K) | 695 | not calculated | nothing |

Linear expansion of S1 at 300 K, to first order (10⁻⁶/K)
| Run | Along a | Along b | Along c | Least principal value | Middle | Greatest |
| --- | --- | --- | --- | --- | --- | --- |
| Main | 11.0 | 15.7 | 37.2 | 11.0 | 15.7 | 37.2 |
| Repeated with other settings | 10.8 | 15.8 | 37.9 | 10.8 | 15.8 | 38.0 |

Against temperature
| T (K) | Volume expansion, first order (10⁻⁶/K) | Volume expansion, quasi-harmonic over volume (10⁻⁶/K) | Cp, first order (J/(g K)) | Bulk modulus, quasi-harmonic over volume (GPa) |
| --- | --- | --- | --- | --- |
| 100 | 56.0 | 54.9 | 0.195 | 15.1 |
| 200 | 62.4 | 61.5 | 0.231 | 14.6 |
| 300 | 63.9 | 63.2 | 0.242 | 14.1 |
| 400 | 64.6 | 63.8 | 0.249 | 13.7 |
| 600 | 65.2 | 63.9 | 0.257 | 12.9 |

Sources of the error bar on the first-order volume expansion of S1, added in quadrature
| Source | Arithmetic | Change (10⁻⁶/K) |
| --- | --- | --- |
| supercell, mesh and strain | 64.60 − 63.89 | 0.71 |
| the two theories | 63.16 − 63.89 | −0.73 |
| the overall force ratio to DFT | 63.89 × (1.05²/1.03 − 1) | 4.50 |

Limits and warnings
No bar covers anharmonicity beyond the quasi-harmonic level or the functional's error. The test against DFT enters only as overall ratios of the forces in a fixed cell, and strains nothing, so the potential's error can be far over these bars, most of all in the bulk modulus.
With the force constants interpolated between the supercell's own wave vectors, S1 has imaginary modes down to 0.16i THz, which are left out of any sum that meets them. At q = (1/5, 0, 1/5) in the conventional cell's reciprocal axes, interpolation gives 0.15i THz, and a supercell that holds that wave vector gives 0.43 THz. So that mode is an artefact of the interpolation.
In S1 43% of the rms force at 600 K isn't harmonic, so its values at that temperature and above are rough.
No separate long-range electric term is added to the phonons, so the splitting of longitudinal from transverse optical modes is missing at Γ and rough near it.
Values above room temperature assume that the phase survives.

Wall time and hardware
The relaxation and the phonons at rest, under strain and at each volume, with their tests, in the learned potential, for S1 (24 atoms in the cell): 54 s on one H100 and 20 CPU cores, both shared with up to five other calculations.


The route over volume fits a parabola to the phonons' free energy and entropy. On the same volumes, other polynomials give:
| T (K) | Fit | Volume expansion (10⁻⁶/K) | Bulk modulus (GPa) |
| --- | --- | --- | --- |
| 600 | Parabola, as above | 63.9 | 12.9 |
| 600 | Cubic | 47.7 | 16.4 |
| 600 | Quartic | 44.2 | 17.7 |
So these quasi-harmonic values hang on the fit's order, which no bar covers. The higher orders also follow the noise more, so they
  don't replace the parabola's.